# Thermal expansion and heat capacity: Ho2Re3H18, polymorph S32

The nominal charges in Ho2Re3H18 are Ho +3, Re +4 and H -1.

The phonons here are calculated in the learned interatomic potential that was used for the structure search.

## Polymorph S32

The structure (P1, 46 atoms) was taken from DFT and relaxed again in the learned potential, since phonons need a structure at rest in the forces that are used. Its volume went from 7.372 to 7.304 Å³ per atom, a change of −0.9%, and the furthest that an atom moved within the cell was 0.082 Å. The conventional cell is then a = 4.527, b = 8.351 and c = 9.524 Å, with α = 75.9°, β = 89.9° and γ = 74.6°.

The force constants come from moving each of the 46 atoms of the primitive cell by ±0.02 Å along three axes, in a supercell of 736 atoms whose shortest repeat is 18.1 Å. On a mesh of 12×6×6 wave vectors, which avoids Γ, the frequencies reach 65.59 THz and average 27.98 THz. As interpolated, the lowest is imaginary, at 0.74i THz, and the 0.05% of the modes that are imaginary or under 0.1 THz are left out of every sum.

The softest interpolated modes were calculated again in supercells that hold their wave vectors, which are given in the conventional cell's reciprocal axes.

| q | Atoms in the supercell | Lowest mode as interpolated (THz) | Calculated directly (THz) |
| --- | --- | --- | --- |
| (1/2, 0, 0) | 92 | 0.79i | 0.81i |

The harmonic modes give the following.

| T (K) | Heat capacity at a fixed cell (J/(K mol of atoms)) | Vibrational entropy (J/(K mol of atoms)) |
| --- | --- | --- |
| 50 | 2.81 | 1.62 |
| 100 | 4.77 | 4.27 |
| 150 | 6.04 | 6.44 |
| 200 | 7.37 | 8.36 |
| 250 | 8.75 | 10.15 |
| 300 | 10.12 | 11.87 |
| 350 | 11.42 | 13.53 |
| 400 | 12.61 | 15.13 |
| 450 | 13.71 | 16.68 |
| 500 | 14.71 | 18.18 |
| 600 | 16.44 | 21.02 |
| 700 | 17.84 | 23.66 |
| 800 | 18.97 | 26.12 |
| 900 | 19.88 | 28.41 |
| 1000 | 20.61 | 30.54 |

As a test, six supercells were drawn from the harmonic phonons' own distribution of displacements, with zero-point motion. This is the rms force that the harmonic constants miss in them, as a share of the whole, at the first of 100, 300 and 600 K where it passes 40%. A large share need not shift an element's mean frequency much.

| T (K) | All atoms of S32 | H | Ho | Re |
| --- | --- | --- | --- | --- |
| 100 | 38% | 37% | 48% | 40% |
| 300 | 41% | 40% | 56% | 41% |

Polymorph S32's thermal expansion couldn't be calculated. To first order, warming to 300 K would strain it by 1.4% in the mean and 9.8% along one direction, and that theory is used only up to 1.7% and 3%. On the 12×6×6 mesh that gives the expansion, which can miss softer modes between its points, its lowest interpolated branch reaches 0.74i THz, and so soft a branch can make the strains from warming far too large. With the force constants interpolated between the supercell's own wave vectors, S32 has imaginary modes down to 0.82i THz, which are left out of any sum that meets them. At q = (1/2, 0, 0) in the conventional cell's reciprocal axes, interpolation gives 0.79i THz, and a supercell that holds that wave vector gives 0.81i THz. So the structure may distort when cold, and values that hang on the lowest modes are unsure. In S32 41% of the rms force at 300 K isn't harmonic, so its values at that temperature and above are rough. For Ho in S32 48% of the rms force isn't harmonic at 100 K, so that element's motion is rough from there. No separate long-range electric term is added to the phonons, so the splitting of longitudinal from transverse optical modes is missing at Γ and rough near it. Values above room temperature assume that the phase survives.
